# A shear to the peak of the stress for S1: Lu2Cr3I12F3

Its self-consistent runs, the preliminary ones and those for corrections included. Energies and band edges depend on the program, functional, cutoff and k-points. A gap that is reported also takes in k-points off these meshes. This build of our DFT code has its own zero of energy, so its totals and levels can't be compared with an earlier build's, and its gaps can differ too
| Program | Functional | Cutoff (eV) | Cell | Å³/atom | k-points | Energy (eV) | Band edges on its mesh (eV) | Pressure (GPa) | Largest force (eV/Å) |
| --- | --- | --- | --- | --- | --- | --- | --- | --- | --- |
| Our DFT code | r2scan+rvv10 (spin) | 500 | Lu4Cr6I24F6 | 34.441 | 4 | −134.20363 | −6.4271 −5.0949 | −0.328 | 0.1754 |
| Our DFT code | r2scan+rvv10 (spin) | 500 | Lu4Cr6I24F6 | 33.997 | 4 | −134.22535 | −6.3894 −5.0929 | −0.000 | 0.0009 |
| Our DFT code | r2scan+rvv10 (spin) | 500 | Lu4Cr6I24F6 | 33.997 | 13 | −134.22729 | −6.3878 −5.1181 | −0.001 | 0.0009 |
| Our DFT code | r2scan+rvv10 (spin) | 500 | Lu4Cr6I24F6 | 33.997 | 6 | −134.22401 | −6.3768 −5.1248 | −0.003 | 0.0005 |
| Our DFT code | r2scan+rvv10 (spin) | 500 | Lu4Cr6I24F6 | 34.337 | 6 | −134.20537 | −6.3836 −5.1294 | −0.214 | 0.0018 |
| Our DFT code | r2scan+rvv10 (spin) | 500 | Lu4Cr6I24F6 | 34.337 | 6 | −134.20381 | −6.3896 −5.1351 | −0.214 | 0.0018 |
| Our DFT code | r2scan+rvv10 (spin) | 500 | Lu4Cr6I24F6 | 34.337 | 6 | −134.21827 | −6.4041 −5.1210 | −0.084 | 0.0005 |
| Our DFT code | r2scan+rvv10 (spin) | 500 | Lu4Cr6I24F6 | 34.010 | 6 | −134.22406 | −6.3786 −5.1240 | 0.001 | 0.0004 |
| Our DFT code | r2scan+rvv10 (spin) | 500 | Lu4Cr6I24F6 | 34.047 | 6 | −134.18121 | −6.3519 −5.1416 | 0.027 | 0.0007 |
| Our DFT code | r2scan+rvv10 (spin) | 500 | Lu4Cr6I24F6 | 34.175 | 6 | −134.18206 | −6.3643 −5.1400 | −0.003 | 0.0015 |
| Our DFT code | r2scan+rvv10 (spin) | 500 | Lu4Cr6I24F6 | 34.160 | 6 | −134.18208 | −6.3626 −5.1405 | 0.000 | 0.0006 |
| Our DFT code | r2scan+rvv10 (spin) | 500 | Lu4Cr6I24F6 | 34.360 | 6 | −134.07556 | −6.3689 −5.1474 | 0.040 | 0.0004 |
| Our DFT code | r2scan+rvv10 (spin) | 500 | Lu4Cr6I24F6 | 34.500 | 6 | −134.07686 | −6.3810 −5.1464 | −0.000 | 0.0017 |
| Our DFT code | r2scan+rvv10 (spin) | 500 | Lu4Cr6I24F6 | 34.508 | 6 | −134.07690 | −6.3814 −5.1462 | 0.001 | 0.0005 |
| Our DFT code | r2scan+rvv10 (spin) | 500 | Lu4Cr6I24F6 | 34.855 | 6 | −133.96974 | −6.4327 −5.1368 | 0.004 | 0.0011 |
| Our DFT code | r2scan+rvv10 (spin) | 500 | Lu4Cr6I24F6 | 34.823 | 6 | −133.96986 | −6.4297 −5.1385 | 0.004 | 0.0010 |
| Our DFT code | r2scan+rvv10 (spin) | 500 | Lu4Cr6I24F6 | 34.843 | 6 | −133.96988 | −6.4315 −5.1379 | 0.000 | 0.0005 |
| Our DFT code | r2scan+rvv10 (spin) | 500 | Lu4Cr6I24F6 | 34.334 | 6 | −134.13332 | −6.3674 −5.1454 | −0.004 | 0.0007 |
| Our DFT code | r2scan+rvv10 (spin) | 500 | Lu4Cr6I24F6 | 34.326 | 6 | −134.13332 | −6.3669 −5.1453 | 0.000 | 0.0001 |
| Our DFT code | r2scan+rvv10 (spin) | 500 | Lu4Cr6I24F6 | 34.676 | 6 | −134.02045 | −6.4034 −5.1438 | 0.002 | 0.0014 |
| Our DFT code | r2scan+rvv10 (spin) | 500 | Lu4Cr6I24F6 | 34.700 | 6 | −134.02045 | −6.4055 −5.1432 | −0.000 | 0.0005 |
| Our DFT code | r2scan+rvv10 (spin) | 500 | Lu4Cr6I24F6 | 34.417 | 6 | −134.10556 | −6.3730 −5.1462 | 0.000 | 0.0005 |
| Our DFT code | r2scan+rvv10 (spin) | 500 | Lu4Cr6I24F6 | 34.604 | 6 | −134.04827 | −6.3924 −5.1453 | 0.001 | 0.0008 |
